# Excerpts of the magnetic runs: SrCoCu3O4 (part 2 of 4)

These runs are our DFT code's, and start from VASP's structure. Unless another functional is named they are based on r²SCAN, with a Hubbard U where the polymorph has one.

The nominal charges in SrCoCu3O4 are Sr +2, Co +3, Cu +1 and O -2.

The primitive cell to which the supercells and wavevectors below refer, and its spins, polymorph S73
a =   6.1267  -0.3145  -0.3078  (Å; length 6.142)
b =  -0.2794   6.4538  -0.0355  (Å; length 6.460)
c =  -0.2815   0.0510   6.4530  (Å; length 6.459)
element  fractional position   moment (μB)
Co       0.6323 0.2013 0.2224  +2.51
Co       0.1323 0.5952 0.8287  +2.51

Collinear spin orders in r²SCAN+U, polymorph S73: the lowest 14 of 17, each against parallel spins in its own supercell (rows of the matrix on the primitive cell)
supercell    spins     above parallel (meV a primitive cell)  gap (eV)
100/011/004  uuuuuudd  1.311                                  0.06
100/011/002  uudd      2.345                                  0.17
100/011/003  uududd    16.711                                 0.13
100/011/003  uuuddd    17.550                                 0.19
100/010/002  uudd      24.268                                 0.11
100/010/002  uddu      25.104                                 0.20
100/011/003  uuduud    31.355                                 0.10
100/011/003  uuuddu    32.182                                 0.14
100/011/002  uddu      46.451                                 0.16
100/011/003  ududdu    47.748                                 0.15
101/010/002  uudd      48.916                                 0.17
101/010/003  uududd    49.040                                 0.17
100/010/001  ud        50.098                                 0.17
101/010/003  uuuddu    60.971                                 0.07

The order that is called the lowest from here on, polymorph S73
uu in 100/010/001

Heisenberg fit, E = −Σ J s·s′ over pairs of unit spins within 7.56 Å, polymorph S73: 17 orders, rms energy 47.190 meV, rms miss of an order that is left out 0.424 meV
pair   distance (Å)  pairs a cell  J (meV)  error (meV)
Co–Co  4.72–4.72     2             0.234    0.047
Co–Co  5.25–5.25     2             0.422    0.049
Co–Co  5.92–5.92     2             11.327   0.052
Co–Co  6.14–6.14     2             11.472   0.040
Co–Co  6.32–6.32     2             0.492    0.047
Co–Co  6.46–6.46     4             -0.067   0.025

Our DFT code, HSE06, polymorph S73, the lowest order, run in supercell 100/011/004
Crystal: 72 atoms, lattice volume = 1016.156 Å³
Magnetization: 16.0000 μB (440.0000 up, 424.0000 down)
Absolute magnetization: 30.5514 μB (∫|ρ↑−ρ↓|, with the PAW one-centre terms)
E sigma→0 (E₀):  -246505.543579 eV

Our DFT code, HSE06, polymorph S73, a rival (uuuuuudd in 100/011/004), run in supercell 100/011/004
Crystal: 72 atoms, lattice volume = 1016.156 Å³
Magnetization: 8.0000 μB (436.0000 up, 428.0000 down)
Absolute magnetization: 30.5088 μB (∫|ρ↑−ρ↓|, with the PAW one-centre terms)
E sigma→0 (E₀):  -246505.546855 eV


Classical Monte Carlo on the fitted couplings, without anisotropy, polymorph S73. The order parameter m is the root of the spins' share in their strongest wavevector, and the other columns are the largest cell's. χ is from the net moment's mean square with nothing subtracted, so in a cell with a net moment it grows with the cell
T (K)  m, 432 spins  m, 1024 spins  m, 3456 spins  C (k_B a spin)  χ (μB/T a spin)  net moment / saturation  wavevector
31.1   0.865         0.875          0.877          1.33            120              0.877                    0 0 0
41.3   0.822         0.835          0.823          1.12            79.9             0.823                    0 0 0
51.1   0.781         0.781          0.781          1.15            58.3             0.781                    0 0 0
67.8   0.679         0.680          0.693          1.17            34.5             0.692                    0 0 0
83.8   0.565         0.580          0.600          1.54            20.9             0.600                    0 0 0
111    0.349         0.294          0.208          1.40            1.13             0.150                    0 0.083 0.917
148    0.224         0.158          0.096          0.69            0.0828           0.046                    0 0.083 0.917
182    0.188         0.132          0.079          0.48            0.0335           0.033                    0 0.083 0.833
242    0.167         0.114          0.067          0.22            0.0144           0.025                    0 0.167 0.917

Peaks in that Monte Carlo, polymorph S73
spins  peak of m's variance (K)  maximum of smoothed C (K)  its height (k_B a spin)
432    86.17                     104                        1.64
1024   98.35                     104                        1.83
3456   101.26                    104                        1.76
peak of m's variance for 8 sets of couplings drawn from the fit's errors, each cooled through half as many temperatures, 432 spins (K): 88.86, 89.27, 91.1, 89.65, 90.53, 94.92, 89.75, 91.17
their standard deviation (K): 1.91
m at the lowest temperature (2 K), from the smallest cell to the largest: 0.992, 0.992, 0.993
the largest cell's strongest wavevector at the 53 temperatures below the peak: 0 0 0 at 53
its highest m there: 0.993

The lowest order after its own relaxation in r²SCAN+U+D4, polymorph S73
state         atoms  volume (Å³ an atom)  space group  E (eV)        gap (eV)  moments (μB)
lowest order  18     14.113               Cc           -61709.53014  0.061     O +0.02,-0.12,+0.02,-0.06,-0.12,-0.05,-0.06,-0.05 Co +2.51,+2.51 Cu -0.01,-0.09,-0.09,-0.48,-0.01,-0.48


Our DFT code, the lowest of the runs with spin–orbit coupling, polymorph S73. Fully relativistic potentials give this energy a zero of its own.
  R²SCAN+U gives a shell that isn't half full too little orbital moment, in an f shell by several times, so its orbital and total
  moments here are unreliable
Magnetization: |M| = 4.0064 μB,  M = (+3.8891, +0.6839, +0.6772) μB
E sigma→0 (E₀):  -61686.024131 eV
--- Hubbard shell moments (per corrected site; Tr N in electrons; μ in μ_B) ---
  shell 0 (Co): Tr N=7.1982  μ_S=(+2.6499, +0.4692, +0.4649)  μ_L=(+0.0925, +0.0222, +0.0138)  μ=(+2.7423, +0.4914, +0.4787)
  shell 1 (Co): Tr N=7.1982  μ_S=(+2.6498, +0.4695, +0.4646)  μ_L=(+0.0925, +0.0140, +0.0221)  μ=(+2.7423, +0.4836, +0.4866)



On the structure relaxed in HSE06+D4, polymorph S73 (18 atoms, Cc, 14.031 Å³ an atom). The gaps are between the points of a coarse k-mesh, and so are upper limits
method and order          E (eV)        gap (eV)  net moment (μB)  moments (μB)
HSE06+D4, lowest order    -61630.36343  1.442     4.0              Co +2.42,+2.42 Cu +0.01,-0.01,-0.01,-0.62,+0.01,-0.62
HSE06+D4, parallel spins  -61630.36343  1.442     4.0              Co +2.42,+2.42 Cu +0.01,-0.01,-0.01,-0.62,+0.01,-0.62
before its relaxations r²SCAN+U gave this order next to no gap, so these gaps come from the relaxations, from the exact exchange or from the coarse mesh

The lowest order's own cell after that relaxation, and its moments over 0.3 μB, polymorph S73
a =   6.1412  -0.3149  -0.3085  (Å; length 6.157)
b =  -0.2815   6.4274  -0.0269  (Å; length 6.434)
c =  -0.2838   0.0592   6.4270  (Å; length 6.434)
element  fractional position   moment (μB)
Co       0.6326 0.1994 0.2245  +2.42
Co       0.1326 0.5972 0.8268  +2.42
Cu       0.6444 0.5675 0.5469  -0.62
Cu       0.1444 0.9195 0.1949  -0.62

Starting structure, polymorph S108, as r²SCAN+rVV10 relaxed it
atoms  volume (Å³ an atom)
36     14.220

Our DFT code, linear response in r²SCAN+U, polymorph S108, in a first state, with U in = Co 4.0 eV, cell repeated 2×1×1
Crystal: 72 atoms, lattice volume = 1023.812 Å³
Co (atom 16 and its equivalents): n₀ = 7.0027, χ₀ = -0.3363 eV⁻¹, χ = -0.1217 eV⁻¹, U = 5.246 eV
Co (atom 17 and its equivalents): n₀ = 7.0092, χ₀ = -0.3443 eV⁻¹, χ = -0.1220 eV⁻¹, U = 5.290 eV
Co (atom 18 and its equivalents): n₀ = 7.0198, χ₀ = -0.3807 eV⁻¹, χ = -0.1258 eV⁻¹, U = 5.321 eV
Co (atom 19 and its equivalents): n₀ = 7.0379, χ₀ = -0.3854 eV⁻¹, χ = -0.1240 eV⁻¹, U = 5.467 eV

Our DFT code, linear response in r²SCAN+U, polymorph S108, in the lowest state of an earlier search, with U in = Co 5.33 eV, cell repeated 2×1×1
Crystal: 72 atoms, lattice volume = 1023.812 Å³
Co (atom 16 and its equivalents): n₀ = 7.2262, χ₀ = -0.1015 eV⁻¹, χ = -0.0616 eV⁻¹, U = 6.367 eV
Co (atom 17 and its equivalents): n₀ = 7.2331, χ₀ = -0.1020 eV⁻¹, χ = -0.0620 eV⁻¹, U = 6.310 eV
Co (atom 18 and its equivalents): n₀ = 7.2258, χ₀ = -0.1004 eV⁻¹, χ = -0.0612 eV⁻¹, U = 6.373 eV
Co (atom 19 and its equivalents): n₀ = 7.2300, χ₀ = -0.0993 eV⁻¹, χ = -0.0610 eV⁻¹, U = 6.326 eV

Our DFT code, linear response in r²SCAN+U, polymorph S108, in the lowest state of the search below, with U in = Co 6.34 eV, cell repeated 2×1×1
Crystal: 72 atoms, lattice volume = 1023.812 Å³
Co (atom 16 and its equivalents): n₀ = 7.2105, χ₀ = -0.0838 eV⁻¹, χ = -0.0553 eV⁻¹, U = 6.169 eV
Co (atom 17 and its equivalents): n₀ = 7.2167, χ₀ = -0.0844 eV⁻¹, χ = -0.0557 eV⁻¹, U = 6.106 eV
Co (atom 18 and its equivalents): n₀ = 7.2105, χ₀ = -0.0828 eV⁻¹, χ = -0.0548 eV⁻¹, U = 6.173 eV
Co (atom 19 and its equivalents): n₀ = 7.2141, χ₀ = -0.0818 eV⁻¹, χ = -0.0546 eV⁻¹, U = 6.103 eV



Occupation-matrix control in r²SCAN+U, polymorph S108, Co with 7 electrons: 12 of 12 starts converged (the shell has 10 high-spin fillings), and the lowest 10 are listed
start                            above lowest (eV an ion)  gap (eV)  moments (μB)
↑ z2 xz yz x2-y2 xy, ↓ z2 xy     0.0000                    0.00      Co |m| 2.36 to 2.38 Cu |m| 0.10 to 0.28
↑ z2 yz x2-y2 xy, ↓ z2 yz x2-y2  0.0000                    0.00      Co |m| 2.36 to 2.38 Cu |m| 0.10 to 0.28
↑ z2 xz yz x2-y2 xy, ↓ z2 x2-y2  0.0001                    0.00      Co |m| 2.36 to 2.38 Cu |m| 0.10 to 0.28
↑ z2 xz yz x2-y2 xy, ↓ z2 yz     0.0578                    0.00      O |m| 0.00 to 0.10 Co |m| 2.38 to 2.42 Cu |m| 0.04 to 0.26
↑ z2 xz yz x2-y2 xy, ↓ x2-y2 xy  0.0578                    0.00      O |m| 0.00 to 0.10 Co |m| 2.38 to 2.42 Cu |m| 0.04 to 0.26
↑ z2 xz yz x2-y2 xy, ↓ z2 xz     0.0578                    0.00      O |m| 0.00 to 0.10 Co |m| 2.38 to 2.42 Cu |m| 0.04 to 0.26
↑ z2 xz yz x2-y2 xy, ↓ yz x2-y2  0.0578                    0.00      O |m| 0.00 to 0.10 Co |m| 2.38 to 2.42 Cu |m| 0.04 to 0.26
↑ z2 xz yz x2-y2 xy, ↓ yz xy     0.0578                    0.00      O |m| 0.00 to 0.10 Co |m| 2.38 to 2.42 Cu |m| 0.04 to 0.26
↑ z2 xz yz x2-y2 xy, ↓ xz xy     0.0578                    0.00      O |m| 0.00 to 0.10 Co |m| 2.38 to 2.42 Cu |m| 0.04 to 0.26
↑ z2 xz yz x2-y2 xy, ↓ xz yz     0.0578                    0.00      O |m| 0.00 to 0.10 Co |m| 2.38 to 2.42 Cu |m| 0.04 to 0.26

The routes to the ground state at that U, polymorph S108. Each is named for its start, which the run is free to leave. The fillings tried have the nominal charge's count of electrons, or one within an electron of it. Where none of them beat the state that the search began with, an element's lowest filling is that state's
route                          E (eV)         gap (eV)  moments (μB)
lowest of all                  -123413.56132  0.0       Co +2.36,+2.36,+2.37,+2.38 Cu |m| 0.10 to 0.28
each element's lowest filling  -123413.56131  0.0       Co +2.36,+2.36,+2.37,+2.38 Cu |m| 0.10 to 0.28
Our code's search              -123413.56131  0.0       Co +2.36,+2.36,+2.37,+2.38 Cu |m| 0.10 to 0.28
U-ramping                      not converged            none

Unlike fillings after relaxation of the cell and atoms in r²SCAN+U+D4, polymorph S108. The spin orders are calculated on filling 1
state                      atoms  volume (Å³ an atom)  space group  E (eV)         gap (eV)  moments (μB)
filling 1                  36     14.397               P1           -123418.83209  0.056     O |m| 0.00 to 0.14 Co +2.52,+2.51,+2.51,+2.52 Cu |m| 0.01 to 0.48
filling 2 (stopped short)  36     14.22                P1           -123416.30394  0.0       O |m| 0.00 to 0.17 Co +2.38,+2.70,+2.37,+2.36 Cu |m| 0.05 to 0.28

The primitive cell to which the supercells and wavevectors below refer, and its spins, polymorph S108
a =   6.1480  -0.2589  -0.1794  (Å; length 6.156)
b =  -0.1777   6.4760   0.0173  (Å; length 6.479)
c =  -0.3500   0.2359  13.0433  (Å; length 13.050)
element  fractional position   moment (μB)
Co       0.6497 0.7815 0.3923  +2.52
Co       0.1610 0.3977 0.0882  +2.51
Co       0.6190 0.7835 0.8849  +2.51
Co       0.1311 0.3878 0.5828  +2.52

Collinear spin orders in r²SCAN+U, polymorph S108: the lowest 14 of 36, each against parallel spins in its own supercell (rows of the matrix on the primitive cell)
supercell    spins     above parallel (meV a primitive cell)  gap (eV)
100/020/001  uudddduu  22.730                                 0.16
100/010/002  uudddduu  23.548                                 0.07
100/010/002  uuuuduuu  24.422                                 0.06
100/010/002  uduududd  25.562                                 0.18
100/011/002  uuuddddu  25.697                                 0.15
100/010/002  uuuudddd  26.805                                 0.07
100/011/002  uuuudddd  44.338                                 0.14
100/011/002  uudddduu  47.015                                 0.15
100/011/002  udddduuu  47.762                                 0.12
100/010/001  uddd      48.704                                 0.14
100/010/001  uudd      50.378                                 0.08
100/010/001  uduu      52.198                                 0.17
100/010/001  uuud      54.810                                 0.07
100/010/001  uddu      56.875                                 0.19

The order that is called the lowest from here on, polymorph S108
uuuu in 100/010/001

Heisenberg fit, E = −Σ J s·s′ over pairs of unit spins within 7.3 Å, polymorph S108: 36 orders, rms energy 112.892 meV, rms miss of an order that is left out 6.202 meV
pair   distance (Å)  pairs a cell  J (meV)  error (meV)
Co–Co  4.56–4.56     1             0.755    0.779
Co–Co  4.63–4.63     1             -0.395   0.758
Co–Co  4.73–4.73     1             0.860    0.773
Co–Co  4.93–4.93     1             0.284    0.778
Co–Co  5.32–5.32     1             1.959    0.765
Co–Co  5.39–5.40     2             0.801    0.457
Co–Co  5.62–5.62     1             11.843   0.767
Co–Co  5.80–5.80     1             0.871    0.767
Co–Co  5.90–5.92     3             9.695    0.377
Co–Co  6.16–6.16     4             12.411   0.192
Co–Co  6.29–6.31     2             3.639    0.507
Co–Co  6.35–6.37     2             0.396    0.478
Co–Co  6.44–6.48     6             0.338    0.174
Co–Co  6.59–6.61     2             -0.319   0.454

Our DFT code, HSE06, polymorph S108, the lowest order, run in supercell 100/020/001
Crystal: 72 atoms, lattice volume = 1036.582 Å³
Magnetization: 16.0000 μB (440.0000 up, 424.0000 down)
Absolute magnetization: 30.5605 μB (∫|ρ↑−ρ↓|, with the PAW one-centre terms)
E sigma→0 (E₀):  -246505.634897 eV

Our DFT code, HSE06, polymorph S108, a rival (uudddduu in 100/020/001), run in supercell 100/020/001
Crystal: 72 atoms, lattice volume = 1036.582 Å³
Magnetization: 0.0000 μB (432.0000 up, 432.0000 down)
Absolute magnetization: 30.4445 μB (∫|ρ↑−ρ↓|, with the PAW one-centre terms)
E sigma→0 (E₀):  -246505.622766 eV


Classical Monte Carlo on the fitted couplings, without anisotropy, polymorph S108. The order parameter m is the root of the spins' share in their strongest wavevector, and the other columns are the largest cell's. χ is from the net moment's mean square with nothing subtracted, so in a cell with a net moment it grows with the cell
T (K)  m, 288 spins  m, 1024 spins  m, 3456 spins  C (k_B a spin)  χ (μB/T a spin)  net moment / saturation  wavevector
40     0.894         0.888          0.885          1.04            96               0.885                    0 0 0
50     0.866         0.857          0.853          0.98            71.3             0.853                    0 0 0
65.7   0.817         0.806          0.799          1.38            47.6             0.798                    0 0 0
81.2   0.764         0.748          0.736          1.34            32.6             0.735                    0 0 0
108    0.642         0.608          0.600          1.77            16.3             0.599                    0 0 0
143    0.365         0.245          0.173          1.62            0.584            0.121                    0 0.083 0.833
177    0.282         0.168          0.101          0.61            0.0654           0.044                    0 0.083 0.833
235    0.247         0.144          0.084          0.29            0.0193           0.028                    0 0.167 0.667
300    0.236         0.136          0.079          0.13            0.0112           0.025                    0 0.083 0

Peaks in that Monte Carlo, polymorph S108
spins  peak of m's variance (K)  maximum of smoothed C (K)  its height (k_B a spin)
288    132.56                    124                        1.78
1024   131.85                    124                        1.99
3456   130.83                    108                        1.62
peak of m's variance for 8 sets of couplings drawn from the fit's errors, each cooled through half as many temperatures, 288 spins (K): 130.55, 137.41, 139.29, 129.28, 127.88, 129.32, 136.48, 130.15
their standard deviation (K): 4.43
m at the lowest temperature (2 K), from the smallest cell to the largest: 0.995, 0.995, 0.995
the largest cell's strongest wavevector at the 54 temperatures below the peak: 0 0 0 at 54
its highest m there: 0.995

The lowest order after its own relaxation in r²SCAN+U+D4, polymorph S108
state         atoms  volume (Å³ an atom)  space group  E (eV)         gap (eV)  moments (μB)
lowest order  36     14.397               P1           -123418.83242  0.055     O |m| 0.00 to 0.14 Co +2.52,+2.51,+2.51,+2.52 Cu |m| 0.01 to 0.48



Our DFT code, the lowest of the runs with spin–orbit coupling, polymorph S108. Fully relativistic potentials give this energy a zero of its own.
  R²SCAN+U gives a shell that isn't half full too little orbital moment, in an f shell by several times, so its orbital and total
  moments here are unreliable
Magnetization: |M| = 8.0106 μB,  M = (+7.3547, +0.4045, +3.1486) μB
E sigma→0 (E₀):  -123371.869513 eV
--- Hubbard shell moments (per corrected site; Tr N in electrons; μ in μ_B) ---
  shell 0 (Co): Tr N=7.1908  μ_S=(+2.5163, +0.1387, +1.0795)  μ_L=(+0.0868, +0.0119, +0.0341)  μ=(+2.6030, +0.1506, +1.1136)
  shell 1 (Co): Tr N=7.1905  μ_S=(+2.5153, +0.1386, +1.0788)  μ_L=(+0.0881, +0.0042, +0.0422)  μ=(+2.6034, +0.1429, +1.1209)
  shell 2 (Co): Tr N=7.1881  μ_S=(+2.5151, +0.1392, +1.0792)  μ_L=(+0.0877, +0.0039, +0.0346)  μ=(+2.6028, +0.1431, +1.1138)
  shell 3 (Co): Tr N=7.1924  μ_S=(+2.5179, +0.1389, +1.0803)  μ_L=(+0.0890, +0.0048, +0.0410)  μ=(+2.6069, +0.1437, +1.1213)



On the structure relaxed in HSE06+D4, polymorph S108 (36 atoms, P1, 14.244 Å³ an atom). The gaps are between the points of a coarse k-mesh, and so are upper limits
method and order          E (eV)         gap (eV)  net moment (μB)  moments (μB)
HSE06+D4, lowest order    -123260.65367  1.42      8.0              Co +2.42,+2.41,+2.41,+2.43 Cu |m| 0.01 to 0.62
HSE06+D4, parallel spins  -123260.65367  1.42      8.0              Co +2.42,+2.41,+2.41,+2.43 Cu |m| 0.01 to 0.62
before its relaxations r²SCAN+U gave this order next to no gap, so these gaps come from the relaxations, from the exact exchange or from the coarse mesh

The lowest order's own cell after that relaxation, and its moments over 0.3 μB, polymorph S108
a =   6.1459  -0.2655  -0.1929  (Å; length 6.155)
b =  -0.1846   6.4597   0.0432  (Å; length 6.462)
c =  -0.3794   0.2872  12.9454  (Å; length 12.954)
element  fractional position   moment (μB)
Co       0.6475 0.7836 0.3910  +2.42
Co       0.1589 0.3966 0.0883  +2.41
Co       0.6223 0.7849 0.8854  +2.41
Co       0.1287 0.3846 0.5844  +2.43
Cu       0.6487 0.4224 0.2286  -0.61
Cu       0.1365 0.0662 0.4039  -0.62
Cu       0.5793 0.4005 0.7198  -0.60
Cu       0.1425 0.0604 0.9022  -0.60

Starting structure, polymorph S134, as r²SCAN+rVV10 relaxed it
atoms  volume (Å³ an atom)
36     14.310

Our DFT code, linear response in r²SCAN+U, polymorph S134, in a first state, with U in = Co 4.0 eV, cell repeated 2×1×1
Crystal: 72 atoms, lattice volume = 1030.309 Å³
Co (atom 16 and its equivalents): n₀ = 6.9968, χ₀ = -0.3582 eV⁻¹, χ = -0.1248 eV⁻¹, U = 5.223 eV
Co (atom 17 and its equivalents): n₀ = 7.0029, χ₀ = -0.3276 eV⁻¹, χ = -0.1209 eV⁻¹, U = 5.219 eV
Co (atom 18 and its equivalents): n₀ = 6.9952, χ₀ = -0.3572 eV⁻¹, χ = -0.1248 eV⁻¹, U = 5.211 eV
Co (atom 19 and its equivalents): n₀ = 7.0030, χ₀ = -0.3289 eV⁻¹, χ = -0.1210 eV⁻¹, U = 5.221 eV

Our DFT code, linear response in r²SCAN+U, polymorph S134, in the lowest state of an earlier search, with U in = Co 5.22 eV, cell repeated 2×1×1
Crystal: 72 atoms, lattice volume = 1030.309 Å³
Co (atom 16 and its equivalents): n₀ = 7.2206, χ₀ = -0.1070 eV⁻¹, χ = -0.0628 eV⁻¹, U = 6.571 eV
Co (atom 17 and its equivalents): n₀ = 7.2321, χ₀ = -0.1062 eV⁻¹, χ = -0.0634 eV⁻¹, U = 6.358 eV
Co (atom 18 and its equivalents): n₀ = 7.2203, χ₀ = -0.1074 eV⁻¹, χ = -0.0631 eV⁻¹, U = 6.523 eV
Co (atom 19 and its equivalents): n₀ = 7.2317, χ₀ = -0.1060 eV⁻¹, χ = -0.0633 eV⁻¹, U = 6.355 eV

Our DFT code, linear response in r²SCAN+U, polymorph S134, in the lowest state of the search below, with U in = Co 6.45 eV, cell repeated 2×1×1
Crystal: 72 atoms, lattice volume = 1030.309 Å³
Co (atom 16 and its equivalents): n₀ = 7.2031, χ₀ = -0.0836 eV⁻¹, χ = -0.0549 eV⁻¹, U = 6.263 eV
Co (atom 17 and its equivalents): n₀ = 7.2134, χ₀ = -0.0832 eV⁻¹, χ = -0.0552 eV⁻¹, U = 6.080 eV
Co (atom 18 and its equivalents): n₀ = 7.2029, χ₀ = -0.0840 eV⁻¹, χ = -0.0550 eV⁻¹, U = 6.278 eV
Co (atom 19 and its equivalents): n₀ = 7.2131, χ₀ = -0.0831 eV⁻¹, χ = -0.0552 eV⁻¹, U = 6.081 eV



Occupation-matrix control in r²SCAN+U, polymorph S134, Co with 7 electrons: 12 of 12 starts converged (the shell has 10 high-spin fillings), and the lowest 10 are listed
start                            above lowest (eV an ion)  gap (eV)  moments (μB)
↑ z2 xz yz x2-y2 xy, ↓ yz x2-y2  0.0000                    0.00      O |m| 0.01 to 0.11 Co |m| 2.36 to 2.38 Cu |m| 0.13 to 0.26
↑ z2 xz yz x2-y2 xy, ↓ z2 yz     0.0000                    0.00      O |m| 0.01 to 0.11 Co |m| 2.36 to 2.38 Cu |m| 0.13 to 0.26
↑ z2 xz yz x2-y2 xy, ↓ z2 xy     0.0000                    0.00      O |m| 0.01 to 0.11 Co |m| 2.36 to 2.38 Cu |m| 0.13 to 0.26
↑ z2 xz yz x2-y2 xy, ↓ xz yz     0.0000                    0.00      O |m| 0.01 to 0.11 Co |m| 2.36 to 2.38 Cu |m| 0.13 to 0.26
↑ z2 xz yz x2-y2 xy, ↓ yz xy     0.0000                    0.00      O |m| 0.01 to 0.11 Co |m| 2.36 to 2.38 Cu |m| 0.13 to 0.26
↑ z2 xz yz x2-y2 xy, ↓ xz xy     0.0000                    0.00      O |m| 0.01 to 0.11 Co |m| 2.36 to 2.38 Cu |m| 0.13 to 0.26
↑ z2 xz yz x2-y2, ↓ z2 yz x2-y2  0.0000                    0.00      O |m| 0.01 to 0.11 Co |m| 2.36 to 2.38 Cu |m| 0.13 to 0.26
↑ z2 yz x2-y2 xy, ↓ z2 yz x2-y2  0.0000                    0.00      O |m| 0.01 to 0.11 Co |m| 2.36 to 2.38 Cu |m| 0.13 to 0.26
↑ z2 xz yz x2-y2 xy, ↓ z2 x2-y2  0.0001                    0.00      O |m| 0.01 to 0.11 Co |m| 2.36 to 2.38 Cu |m| 0.13 to 0.26
↑ z2 xz yz x2-y2 xy, ↓ x2-y2 xy  0.1817                    0.00      O |m| 0.01 to 0.19 Co |m| 2.40 to 2.74 Cu |m| 0.03 to 0.16

The routes to the ground state at that U, polymorph S134. Each is named for its start, which the run is free to leave. The fillings tried have the nominal charge's count of electrons, or one within an electron of it. Where none of them beat the state that the search began with, an element's lowest filling is that state's
route                          E (eV)         gap (eV)  moments (μB)
lowest of all                  -123413.24291  0.0       O |m| 0.01 to 0.11 Co +2.38,+2.36,+2.37,+2.36 Cu |m| 0.13 to 0.26
each element's lowest filling  -123413.24289  0.0       O |m| 0.01 to 0.11 Co +2.38,+2.36,+2.37,+2.36 Cu |m| 0.13 to 0.26
Our code's search              -123413.2429   0.0       O |m| 0.01 to 0.11 Co +2.38,+2.36,+2.37,+2.36 Cu |m| 0.13 to 0.26
U-ramping                      not converged            none

Unlike fillings after relaxation of the cell and atoms in r²SCAN+U+D4, polymorph S134. The spin orders are calculated on filling 1
state                      atoms  volume (Å³ an atom)  space group  E (eV)         gap (eV)  moments (μB)
filling 1                  36     14.708               Pc           -123418.63515  0.213     O |m| 0.01 to 0.12 Co +2.52,+2.52,+2.52,+2.52 Cu |m| 0.03 to 0.49
filling 2 (stopped short)  36     14.31                P1           -123415.6535   0.021     O |m| 0.00 to 0.18 Co +2.35,+2.77,+2.39,+2.71 Cu |m| 0.02 to 0.12

The primitive cell to which the supercells and wavevectors below refer, and its spins, polymorph S134
a =   6.1875   0.0042   0.0039  (Å; length 6.188)
b =   0.0055   6.5677   0.0926  (Å; length 6.568)
c =   0.0112   0.3872  13.0351  (Å; length 13.041)
element  fractional position   moment (μB)
Co       0.6380 0.2070 0.1077  +2.52
Co       0.1012 0.6030 0.9127  +2.52
Co       0.6227 0.2070 0.6078  +2.52
Co       0.1600 0.6027 0.4126  +2.52

Collinear spin orders in r²SCAN+U, polymorph S134: the lowest 14 of 27, each against parallel spins in its own supercell (rows of the matrix on the primitive cell)
supercell    spins     above parallel (meV a primitive cell)  gap (eV)
100/010/002  uuuuuddu  26.199                                 0.22
100/020/001  udduduud  37.233                                 0.22
100/020/001  ududdudu  43.504                                 0.23
100/020/001  uuududdu  48.268                                 0.21
100/010/001  uddu      52.288                                 0.24
100/020/001  uuuddduu  74.881                                 0.21
100/020/001  uuuudddd  75.448                                 0.19
100/010/001  uudd      75.894                                 0.24
100/010/002  uuudddud  84.500                                 0.21
100/020/001  uudddduu  90.485                                 0.22
100/010/002  uuddudud  96.427                                 0.21
100/010/001  udud      116.888                                0.20
200/010/001  uududdud  124.468                                0.27
110/020/001  uduududd  134.218                                0.29

The order that is called the lowest from here on, polymorph S134
uuuu in 100/010/001

Heisenberg fit, E = −Σ J s·s′ over pairs of unit spins within 7.31 Å, polymorph S134: 27 orders, rms energy 130.599 meV, rms miss of an order that is left out 3.796 meV
pair   distance (Å)  pairs a cell  J (meV)  error (meV)
Co–Co  4.57–4.57     2             0.098    0.220
Co–Co  4.87–4.87     2             0.551    0.219
Co–Co  5.59–5.60     2             0.382    0.220
Co–Co  5.67–5.68     2             7.504    0.226
Co–Co  5.82–5.83     2             2.746    0.226
Co–Co  5.84–5.85     2             10.905   0.219
Co–Co  6.19–6.19     4             12.393   0.097
Co–Co  6.24–6.24     2             5.182    0.226
Co–Co  6.37–6.37     2             2.394    0.226
Co–Co  6.52–6.53     4             0.556    0.144
Co–Co  6.57–6.57     4             -0.228   0.099

Our DFT code, HSE06, polymorph S134, the lowest order, run in supercell 100/010/002
Crystal: 72 atoms, lattice volume = 1058.987 Å³
Magnetization: 16.0000 μB (440.0000 up, 424.0000 down)
Absolute magnetization: 30.5507 μB (∫|ρ↑−ρ↓|, with the PAW one-centre terms)
E sigma→0 (E₀):  -246505.606520 eV

Our DFT code, HSE06, polymorph S134, a rival (uuuuuddu in 100/010/002), run in supercell 100/010/002
Crystal: 72 atoms, lattice volume = 1058.987 Å³
Magnetization: 8.0000 μB (436.0000 up, 428.0000 down)
Absolute magnetization: 30.7003 μB (∫|ρ↑−ρ↓|, with the PAW one-centre terms)
E sigma→0 (E₀):  -246505.568213 eV

That rival above the lowest order, polymorph S134. It is the closest among the orders that fit one supercell with the lowest, kept their moments before the hybrid and differ from it in the fitted pairs' alignments. The hybrid's difference is rounded to a hundredth of a meV
functional  meV a primitive cell
r²SCAN+U    26.199
HSE06       19.150

Classical Monte Carlo on the fitted couplings, without anisotropy, polymorph S134. The order parameter m is the root of the spins' share in their strongest wavevector, and the other columns are the largest cell's. χ is from the net moment's mean square with nothing subtracted, so in a cell with a net moment it grows with the cell
T (K)  m, 288 spins  m, 1024 spins  m, 3456 spins  C (k_B a spin)  χ (μB/T a spin)  net moment / saturation  wavevector
44.8   0.893         0.887          0.885          1.00            85.7             0.885                    0 0 0
55.4   0.868         0.857          0.854          0.98            64.5             0.853                    0 0 0
73.6   0.814         0.803          0.796          1.24            42.3             0.796                    0 0 0
91     0.757         0.743          0.733          1.33            29               0.733                    0 0 0
121    0.627         0.604          0.586          1.83            14               0.586                    0 0 0
150    0.413         0.296          0.213          2.20            1.22             0.177                    0 0 0
198    0.266         0.159          0.095          0.48            0.0485           0.041                    0 0.083 0
263    0.241         0.141          0.081          0.22            0.0179           0.029                    0 0.083 0.833

Peaks in that Monte Carlo, polymorph S134
spins  peak of m's variance (K)  maximum of smoothed C (K)  its height (k_B a spin)
288    145.91                    139                        1.98
1024   147.12                    139                        1.84
3456   148.47                    139                        2.02
peak of m's variance for 8 sets of couplings drawn from the fit's errors, each cooled through half as many temperatures, 288 spins (K): 144.0, 140.33, 141.81, 141.45, 142.17, 143.82, 140.94, 141.26
their standard deviation (K): 1.32
m at the lowest temperature (2 K), from the smallest cell to the largest: 0.996, 0.995, 0.995
the largest cell's strongest wavevector at the 56 temperatures below the peak: 0 0 0 at 56
its highest m there: 0.995

The lowest order after its own relaxation in r²SCAN+U+D4, polymorph S134
state         atoms  volume (Å³ an atom)  space group  E (eV)        gap (eV)  moments (μB)
lowest order  36     14.708               Pc           -123418.6325  0.183     O |m| 0.01 to 0.12 Co +2.52,+2.52,+2.52,+2.52 Cu |m| 0.03 to 0.49



Our DFT code, the lowest of the runs with spin–orbit coupling, polymorph S134. Fully relativistic potentials give this energy a zero of its own.
  R²SCAN+U gives a shell that isn't half full too little orbital moment, in an f shell by several times, so its orbital and total
  moments here are unreliable
Magnetization: |M| = 8.0091 μB,  M = (+8.0091, +0.0000, -0.0002) μB
E sigma→0 (E₀):  -123371.733373 eV
--- Hubbard shell moments (per corrected site; Tr N in electrons; μ in μ_B) ---
  shell 0 (Co): Tr N=7.1880  μ_S=(+2.7458, +0.0002, +0.0001)  μ_L=(+0.0954, -0.0026, +0.0014)  μ=(+2.8412, -0.0025, +0.0015)
  shell 1 (Co): Tr N=7.1855  μ_S=(+2.7452, +0.0000, -0.0004)  μ_L=(+0.0962, -0.0011, +0.0039)  μ=(+2.8414, -0.0011, +0.0035)
  shell 2 (Co): Tr N=7.1879  μ_S=(+2.7456, -0.0002, -0.0001)  μ_L=(+0.0954, +0.0026, -0.0014)  μ=(+2.8410, +0.0025, -0.0015)
  shell 3 (Co): Tr N=7.1853  μ_S=(+2.7453, -0.0000, +0.0004)  μ_L=(+0.0961, +0.0012, -0.0039)  μ=(+2.8414, +0.0012, -0.0035)
